# Local structure and the atoms' vibrations: Fr5Hg, polymorph S3

Fr5Hg is treated as an alloy, with no charges.

Local structure and the atoms' vibrations of polymorph S3: near contacts, from PET-MAD's harmonic phonons
| Pair | Contacts in the primitive cell | Mean length (Å) | Static variance (Å²) | Thermal σ² at 20 K (Å²) | At 300 K | Range of lengths (Å) | Range of σ² at 300 K |
| --- | --- | --- | --- | --- | --- | --- | --- |
| Hg–Hg | 11 | 3.050 | 0.0006 | 0.0034 | 0.0266 | 3.009 to 3.093 | 0.0230 to 0.0322 |
| Fr–Hg | 48 | 3.888 | 0.0060 | 0.0044 | 0.0413 | 3.722 to 4.161 | 0.0303 to 0.0652 |
| Fr–Fr | 1 | 4.565 | 0.0000 | 0.0049 | 0.0500 | 4.565 to 4.565 | 0.0500 to 0.0500 |

The atoms' vibrations in S3, where β is the reduced partition function ratio for a nominal isotope one unit heavier than the element's mean mass
| Element | Kinetic energy at 300 K (meV) | Mean force constant (N/m) | 1000 ln β per mass unit at 300 K | At 600 K |
| --- | --- | --- | --- | --- |
| Hg | 38.92 | 23 | 0.03 | 0.01 |
| Fr | 38.91 | 24 | 0.02 | 0.01 |

Limits and warnings
The motion is harmonic, so the peaks are symmetric. These values have no error bar of their own. In a shaken cell the potential's harmonic forces are 0.76 times r²SCAN+rVV10's, and σ² goes as the inverse square root of that ratio when cold and as its inverse when hot.
For these phonons DFT's structure of S3 was relaxed afresh in PET-MAD, which changed it by 10.0% in volume and up to 0.82 Å in an atom's place. The phonons are those of the result, which can differ from the search's structure too.
With the force constants interpolated between the supercell's own wave vectors, S3 has imaginary modes down to 0.34i THz, which are left out of any sum that meets them. At q = (1/2, 1/2, 0) in the conventional cell's reciprocal axes, interpolation gives 0.34i THz, and a supercell that holds that wave vector gives 0.34 THz. So that mode is an artefact of the interpolation. False softness tends to overstate the atoms' thermal motion, and makes other values that hang on the lowest modes less sure.
In S3 47% of the rms force at 100 K isn't harmonic, so its values at that temperature and above are rough.
The Fr–Fr shell has no clear end, as the next distance after 4.565 Å is 4.686 Å.
No neutron scattering length is tabulated for Fr in pymatgen, so no G(r) is given for neutrons.

Potential
The potential here is PET-MAD (pet-mad-s v1.6.0), an open one that learned r²SCAN and covers these elements. It has no spin–orbit coupling, and no bar covers that. Fr is given a mass of 223.02, and the heat and damage of radioactive decay are left out.

Wall time and hardware
The phonons and the pair distributions, in PET-MAD, for S3 (48 atoms in the cell): 216 s on 60 CPU cores, of which the potential used 32.
